# Isotope shifts of the vibrations: In2Ni3Si3, polymorph S4

The nominal charges in In2Ni3Si3 are In +3, Ni +2 and Si -4.

Settings, polymorph S4 of In2Ni3Si3
Our DFT code, 500 eV, 0 K, no spin or spin–orbit coupling; structure and forces: r²SCAN+rVV10
occupations: Gaussian smearing of 0.1 eV; no gap in r²SCAN+rVV10 on the 8×5×2 k-mesh
not calculated: anharmonicity, mixtures of isotopes

Largest harmonic isotope shift of an unmixed mode for each substitution, polymorph S4 of In2Ni3Si3
isotope  cm⁻¹   symmetry  element's share  shift (cm⁻¹)
³⁰Si     411.5  Ag        91%              -11.72
⁶²Ni     255.5  Ag        87%              -6.07
